# A search for the first reaction for F3-2: Ce3Sc5Al8O24

Its self-consistent runs, the preliminary ones and those for corrections included. Energies and band edges depend on the cutoff and k-points, and different programs and functionals share no zero
| Program | Functional | Cutoff (eV) | Cell | Å³/atom | k-points | Energy (eV) | Pressure (GPa) | Largest force (eV/Å) |
| --- | --- | --- | --- | --- | --- | --- | --- | --- |
| VASP | r2scan+rvv10 (spin) | 500 | Al4O6 | 8.514 | 13 | −95.09788 |  | 0.0292 |
| VASP | r2scan+rvv10 | 600 | Al4O6 | 8.441 | 10 | −95.10422 | 0.030 | 0.0027 |
| VASP | r2scan+rvv10 | 600 | Al4O6 | 8.441 | 32 | −95.10554 | 0.064 | 0.0028 |
| VASP | r2scan+rvv10 (spin) | 500 | Sc6Al2O12 | 11.014 | 6 | −239.67618 |  | 0.1189 |
| VASP | r2scan+rvv10 | 600 | Sc6Al2O12 | 10.898 | 6 | −239.73476 | 0.063 | 0.0098 |
| VASP | r2scan+rvv10 | 600 | Sc6Al2O12 | 10.898 | 20 | −239.73561 | 0.031 | 0.0108 |
| VASP | r2scan+rvv10 (spin) | 500 | Al8O24 | 11.593 | 8 | −243.02201 |  | 0.3869 |
| VASP | r2scan+rvv10 | 600 | Al8O24 | 11.101 | 6 | −243.64393 | −0.042 | 0.0143 |
| VASP | r2scan+rvv10 | 600 | Al8O24 | 11.101 | 20 | −243.64506 | −0.036 | 0.0141 |
| VASP | r2scan+rvv10 (spin) | 500 | Ce1O2 | 13.376 | 10 | −53.44395 |  | 0.0000 |
| VASP | r2scan+rvv10 | 600 | Ce1O2 | 13.320 | 8 | −53.45050 | −0.009 | 0.0000 |
| VASP | r2scan+rvv10 | 600 | Ce1O2 | 13.320 | 29 | −53.45073 | −0.040 | 0.0000 |
